# More states and competing phases in DFT: SrSn3PbTe9

DFT here is VASP in r²SCAN+rVV10.

S830, as DFT relaxed it:
P1; a 4.456, b 13.667, c 22.989, α 100.3, β 95.3, γ 90.0
Sr 0.036 0.315 0.598
Sr 0.037 0.647 0.598
Sr 0.043 0.980 0.597
Sn 0.233 0.128 0.000
Sn 0.462 0.433 0.427
Sn 0.302 0.364 0.137
Sn 0.235 0.459 0.005
Sn 0.458 0.765 0.428
Sn 0.296 0.703 0.137
Sn 0.235 0.787 0.005
Sn 0.453 0.098 0.429
Sn 0.291 0.036 0.113
Te 0.517 0.468 0.555
Te 0.176 0.398 0.878
Te 0.952 0.255 0.419
Te 0.807 0.183 0.150
Te 0.731 0.267 0.995
Te 0.861 0.211 0.282
Te 0.352 0.391 0.273
Te 0.124 0.517 0.719
Te 0.582 0.351 0.718
Te 0.519 0.800 0.556
Te 0.177 0.731 0.878
Te 0.962 0.591 0.418
Te 0.805 0.516 0.147
Te 0.731 0.601 0.994
Te 0.922 0.553 0.277
Te 0.362 0.714 0.274
Te 0.082 0.852 0.718
Te 0.586 0.684 0.718
Te 0.519 0.136 0.557
Te 0.174 0.063 0.876
Te 0.953 0.926 0.421
Te 0.804 0.853 0.152
Te 0.731 0.933 0.995
Te 0.860 0.893 0.283
Te 0.426 0.051 0.278
Te 0.086 0.183 0.718
Te 0.622 0.017 0.717
Pb 0.668 0.560 0.853
Pb 0.664 0.891 0.853
Pb 0.665 0.229 0.853
Sr has 8 or 9 Te at 3.31–3.96 Å; Sn has 3 to 6 Te at 2.82–3.59 Å; Pb has 7 to 9 Te at 3.18–3.81 Å; Te–Te contacts of 2.90–3.19 Å.

The relaxation of S830 on the coarser k-mesh, printed by the script:
step    energy/eV  volume/Å³  force/(eV/Å)  pressure/GPa  cycles
   1  -1144.54892   1323.805        0.2726         1.487      26
   2  -1144.68147   1350.447         0.253         0.726      17
   3  -1144.79271   1365.956        0.0971         0.102      13
   4  -1144.80627   1369.639        0.0482        -0.042      18
   5  -1144.81505   1368.499        0.0222        -0.057      25
   6  -1144.81664   1365.589        0.0151         0.041      23
   7  -1144.78724   1365.589        0.1485          0.07      69
   8   -1144.7522   1393.073        0.1232        -0.493      13
   9  -1144.81374   1371.759        0.1711         0.047      16
  10  -1144.80975   1369.387        0.1482         0.089      13
  11  -1144.76896   1368.917        0.2621         0.061      16
  12  -1144.79905   1374.324        0.1743        -0.234      16
  13  -1144.83008   1368.736        0.0547         0.028      17
  14  -1144.83286   1371.115        0.0336        -0.008      18

VASP's OSZICAR for S830, on the final 8×3×2 k-mesh:
       N       E                     dE             d eps       ncg     rms          rms(c)
DAV:   1     0.680195167311E+04    0.68020E+04   -0.10198E+05 20790   0.721E+03
DAV:   2     0.259339788210E+04   -0.42086E+04   -0.34205E+04 14110   0.224E+03
DAV:   3    -0.740482130396E+02   -0.26674E+04   -0.25194E+04 16940   0.584E+02
DAV:   4    -0.955979434919E+03   -0.88193E+03   -0.83163E+03 23370   0.555E+02
DAV:   5    -0.116227754925E+04   -0.20630E+03   -0.19310E+03 23030   0.361E+02
DAV:   6    -0.121034360566E+04   -0.48066E+02   -0.45980E+02 23720   0.155E+02    0.109E+02
DAV:   7    -0.114504208911E+04    0.65302E+02   -0.11002E+02 23280   0.536E+01    0.469E+01
DAV:   8    -0.114571921305E+04   -0.67712E+00   -0.22535E+01 23920   0.332E+01    0.251E+01
DAV:   9    -0.114445738141E+04    0.12618E+01   -0.83689E+00 23640   0.147E+01    0.186E+01
DAV:  10    -0.114598955962E+04   -0.15322E+01   -0.11666E+01 23040   0.149E+01    0.128E+01
DAV:  11    -0.114747162191E+04   -0.14821E+01   -0.61578E+00 23160   0.732E+00    0.156E+01
DAV:  12    -0.114596528232E+04    0.15063E+01   -0.13745E+00 23000   0.534E+00    0.154E+01
DAV:  13    -0.114617898158E+04   -0.21370E+00   -0.24547E+00 21340   0.424E+00    0.113E+01
DAV:  14    -0.114530144794E+04    0.87753E+00   -0.13356E+00 22540   0.525E+00    0.107E+01
DAV:  15    -0.114511024381E+04    0.19120E+00   -0.10459E+00 21400   0.391E+00    0.937E+00
DAV:  16    -0.114503368353E+04    0.76560E-01   -0.52722E-01 21270   0.393E+00    0.767E+00
DAV:  17    -0.114492715030E+04    0.10653E+00   -0.19122E-01 21990   0.190E+00    0.699E+00
DAV:  18    -0.114489054278E+04    0.36608E-01   -0.16733E-01 21930   0.170E+00    0.522E+00
DAV:  19    -0.114488713828E+04    0.34045E-02   -0.25690E-02 23650   0.648E-01    0.464E+00
DAV:  20    -0.114488830013E+04   -0.11618E-02   -0.21541E-03 21190   0.292E-01    0.460E+00
DAV:  21    -0.114488757806E+04    0.72206E-03   -0.41480E-04 18870   0.103E-01    0.453E+00
DAV:  22    -0.114488047725E+04    0.71008E-02   -0.27168E-03 20330   0.145E-01    0.416E+00
DAV:  23    -0.114486387314E+04    0.16604E-01   -0.44231E-02 19580   0.519E-01    0.243E+00
DAV:  24    -0.114486233816E+04    0.15350E-02   -0.10372E-02 22490   0.437E-01    0.184E+00
DAV:  25    -0.114486219850E+04    0.13966E-03   -0.15082E-03 20810   0.203E-01    0.178E+00
DAV:  26    -0.114486228736E+04   -0.88866E-04   -0.19051E-04 16730   0.887E-02    0.179E+00
DAV:  27    -0.114486196643E+04    0.32093E-03   -0.18670E-04 16270   0.577E-02    0.167E+00
DAV:  28    -0.114485958579E+04    0.23806E-02   -0.19682E-03 19650   0.176E-01    0.119E+00
DAV:  29    -0.114485912276E+04    0.46303E-03   -0.10198E-03 18380   0.136E-01    0.112E+00
DAV:  30    -0.114485912254E+04    0.21687E-06   -0.25961E-04 19230   0.829E-02    0.111E+00
DAV:  31    -0.114485892056E+04    0.20199E-03   -0.71712E-05 12710   0.510E-02    0.102E+00
DAV:  32    -0.114485776853E+04    0.11520E-02   -0.61825E-04 17950   0.121E-01    0.627E-01
DAV:  33    -0.114485767196E+04    0.96567E-04   -0.36242E-04 18030   0.814E-02    0.562E-01
DAV:  34    -0.114485769506E+04   -0.23104E-04   -0.24661E-05 11300   0.433E-02    0.567E-01
DAV:  35    -0.114485770118E+04   -0.61137E-05   -0.74836E-06  8920   0.305E-02
   1 F= -.11448577E+04 E0= -.11448333E+04  d E =-.487111E-01

S737, as DFT relaxed it:
P1; a 4.508, b 17.942, c 22.690, α 90.0, β 85.3, γ 90.0
Sr 0.113 0.970 0.593
Sr 0.113 0.719 0.594
Sr 0.101 0.469 0.594
Sr 0.101 0.219 0.594
Sn 0.675 0.344 0.424
Sn 0.754 0.346 0.135
Sn 0.965 0.967 0.997
Sn 0.675 0.094 0.424
Sn 0.965 0.719 0.998
Sn 0.508 0.345 0.861
Sn 0.676 0.845 0.424
Sn 0.746 0.842 0.132
Sn 0.963 0.471 0.998
Sn 0.675 0.594 0.424
Sn 0.748 0.594 0.132
Sn 0.963 0.219 0.997
Te 0.425 0.844 0.993
Te 0.630 0.844 0.551
Te 0.177 0.469 0.412
Te 0.293 0.470 0.144
Te 0.982 0.970 0.871
Te 0.733 0.344 0.271
Te 0.233 0.470 0.276
Te 0.586 0.969 0.714
Te 0.021 0.844 0.714
Te 0.425 0.594 0.992
Te 0.626 0.594 0.550
Te 0.177 0.219 0.413
Te 0.293 0.222 0.145
Te 0.982 0.719 0.871
Te 0.741 0.094 0.270
Te 0.233 0.217 0.276
Te 0.585 0.719 0.714
Te 0.060 0.594 0.713
Te 0.424 0.344 0.994
Te 0.622 0.344 0.551
Te 0.177 0.970 0.413
Te 0.289 0.966 0.145
Te 0.982 0.467 0.871
Te 0.730 0.844 0.270
Te 0.238 0.970 0.276
Te 0.529 0.468 0.715
Te 0.093 0.344 0.715
Te 0.423 0.094 0.992
Te 0.626 0.095 0.551
Te 0.178 0.719 0.413
Te 0.290 0.718 0.144
Te 0.983 0.222 0.871
Te 0.737 0.594 0.270
Te 0.235 0.719 0.276
Te 0.529 0.220 0.714
Te 0.058 0.094 0.713
Pb 0.503 0.844 0.851
Pb 0.507 0.593 0.851
Pb 0.757 0.094 0.125
Pb 0.509 0.096 0.849
Sr has 8 Te at 3.30–3.60 Å; Sn has 5 or 6 Te at 2.86–3.63 Å; Pb has 5 to 7 Te at 3.12–3.79 Å; Te–Te contacts of 2.96–3.18 Å.

The relaxation of S737 on the coarser k-mesh, printed by the script:
step    energy/eV  volume/Å³  force/(eV/Å)  pressure/GPa  cycles
   1  -1526.27742   1764.745        0.1614          1.36      46
   2  -1526.44955   1800.264        0.2271         0.774      13
   3  -1526.54508   1828.637        0.0996        -0.008      14
   4  -1526.57145   1832.102        0.0665        -0.149      19
   5   -1526.5817   1828.787        0.0341        -0.042      19

VASP's OSZICAR for S737, on the final 8×2×2 k-mesh:
       N       E                     dE             d eps       ncg     rms          rms(c)
DAV:   1    -0.158041344656E+04   -0.15804E+04   -0.10826E+02 21384   0.314E+01    0.322E+01
DAV:   2    -0.203556525382E+04   -0.45515E+03   -0.86231E+02 21588   0.835E+01    0.695E+01
DAV:   3    -0.153150535552E+04    0.50406E+03   -0.36164E+02 23736   0.102E+02    0.349E+01
DAV:   4    -0.153227050916E+04   -0.76515E+00   -0.94688E+01 23928   0.231E+01    0.317E+01
DAV:   5    -0.153296095735E+04   -0.69045E+00   -0.82174E+00 24204   0.166E+01    0.302E+01
DAV:   6    -0.153200656777E+04    0.95439E+00   -0.23997E+00 23640   0.461E+00    0.288E+01
DAV:   7    -0.152857543625E+04    0.34311E+01   -0.11503E+01 22560   0.695E+00    0.198E+01
DAV:   8    -0.152709040564E+04    0.14850E+01   -0.25885E+01 22584   0.113E+01    0.259E+01
DAV:   9    -0.152709408636E+04   -0.36807E-02   -0.68306E+00 22560   0.756E+00    0.243E+01
DAV:  10    -0.152667479851E+04    0.41929E+00   -0.14776E+00 23016   0.439E+00    0.193E+01
DAV:  11    -0.152672848657E+04   -0.53688E-01   -0.20025E-01 23778   0.141E+00    0.189E+01
DAV:  12    -0.152669596747E+04    0.32519E-01   -0.24605E-02 23880   0.725E-01    0.183E+01
DAV:  13    -0.152651914533E+04    0.17682E+00   -0.20229E-01 20280   0.169E+00    0.148E+01
DAV:  14    -0.152640925276E+04    0.10989E+00   -0.54787E-01 21120   0.248E+00    0.710E+00
DAV:  15    -0.152642914406E+04   -0.19891E-01   -0.16667E-01 22722   0.134E+00    0.671E+00
DAV:  16    -0.152643418491E+04   -0.50409E-02   -0.11618E-02 24192   0.541E-01    0.686E+00
DAV:  17    -0.152643396054E+04    0.22437E-03   -0.21839E-03 20160   0.203E-01    0.677E+00
DAV:  18    -0.152643498235E+04   -0.10218E-02   -0.84505E-04 19848   0.122E-01    0.657E+00
DAV:  19    -0.152643602312E+04   -0.10408E-02   -0.30405E-03 19980   0.247E-01    0.687E+00
DAV:  20    -0.152646956536E+04   -0.33542E-01   -0.11930E-01 18852   0.129E+00    0.579E+00
DAV:  21    -0.152645247089E+04    0.17094E-01   -0.22189E-02 22614   0.655E-01    0.558E+00
DAV:  22    -0.152644285940E+04    0.96115E-02   -0.60669E-03 22824   0.458E-01    0.553E+00
DAV:  23    -0.152642565670E+04    0.17203E-01   -0.67016E-02 21504   0.138E+00    0.621E+00
DAV:  24    -0.152643556707E+04   -0.99104E-02   -0.11123E-01 22728   0.107E+00    0.763E+00
DAV:  25    -0.152643053947E+04    0.50276E-02   -0.20402E-02 23244   0.611E-01    0.747E+00
DAV:  26    -0.152643243661E+04   -0.18971E-02   -0.38967E-03 22464   0.273E-01    0.748E+00
DAV:  27    -0.152641702539E+04    0.15411E-01   -0.40423E-02 18564   0.704E-01    0.491E+00
DAV:  28    -0.152640855943E+04    0.84660E-02   -0.20349E-02 23172   0.418E-01    0.441E+00
DAV:  29    -0.152640825358E+04    0.30586E-03   -0.22724E-03 21492   0.268E-01    0.437E+00
DAV:  30    -0.152640663632E+04    0.16173E-02   -0.66073E-04 20136   0.911E-02    0.435E+00
DAV:  31    -0.152640550841E+04    0.11279E-02   -0.23035E-04 17832   0.757E-02    0.427E+00
DAV:  32    -0.152638446166E+04    0.21047E-01   -0.16766E-02 21024   0.567E-01    0.323E+00
DAV:  33    -0.152638379149E+04    0.67017E-03   -0.93638E-03 22632   0.356E-01    0.303E+00
DAV:  34    -0.152637993850E+04    0.38530E-02   -0.27060E-03 23196   0.361E-01    0.269E+00
DAV:  35    -0.152637846722E+04    0.14713E-02   -0.14418E-03 21756   0.224E-01    0.254E+00
DAV:  36    -0.152637862323E+04   -0.15601E-03   -0.13595E-04 16656   0.701E-02    0.252E+00
DAV:  37    -0.152637857753E+04    0.45703E-04   -0.10912E-05  9036   0.405E-02    0.252E+00
DAV:  38    -0.152637943478E+04   -0.85725E-03   -0.18709E-03 19236   0.185E-01    0.276E+00
DAV:  39    -0.152637998183E+04   -0.54706E-03   -0.58052E-04 19188   0.126E-01    0.277E+00
DAV:  40    -0.152637990047E+04    0.81359E-04   -0.24131E-05  9516   0.598E-02    0.278E+00
DAV:  41    -0.152637991789E+04   -0.17412E-04   -0.10170E-05  8208   0.311E-02    0.278E+00
DAV:  42    -0.152637945570E+04    0.46218E-03   -0.32144E-05  8568   0.120E-01    0.276E+00
DAV:  43    -0.152637888993E+04    0.56577E-03   -0.49917E-03 18372   0.421E-01    0.267E+00
DAV:  44    -0.152637964682E+04   -0.75689E-03   -0.17036E-03 21324   0.138E-01    0.274E+00
DAV:  45    -0.152637924484E+04    0.40198E-03   -0.12191E-04 15516   0.945E-02    0.273E+00
DAV:  46    -0.152637290053E+04    0.63443E-02   -0.66401E-03 21540   0.515E-01    0.211E+00
DAV:  47    -0.152637368102E+04   -0.78049E-03   -0.30008E-02 21408   0.876E-01    0.222E+00
DAV:  48    -0.152637376190E+04   -0.80884E-04   -0.92549E-03 23640   0.397E-01    0.196E+00
DAV:  49    -0.152637396924E+04   -0.20734E-03   -0.12019E-03 21924   0.175E-01    0.184E+00
DAV:  50    -0.152637263549E+04    0.13338E-02   -0.60957E-04 21912   0.151E-01    0.167E+00
DAV:  51    -0.152637112489E+04    0.15106E-02   -0.13002E-03 22248   0.114E-01    0.136E+00
DAV:  52    -0.152636901750E+04    0.21074E-02   -0.58975E-03 21888   0.406E-01    0.121E+00
DAV:  53    -0.152636841542E+04    0.60208E-03   -0.26848E-03 21492   0.310E-01    0.103E+00
DAV:  54    -0.152636790505E+04    0.51037E-03   -0.98330E-04 22008   0.159E-01    0.697E-01
DAV:  55    -0.152636786428E+04    0.40772E-04   -0.96680E-04 21624   0.116E-01    0.453E-01
DAV:  56    -0.152636786446E+04   -0.18294E-06   -0.10816E-04 15456   0.859E-02
   1 F= -.15263679E+04 E0= -.15263249E+04  d E =-.858964E-01

S1081, as DFT relaxed it:
P1; a 4.464, b 13.577, c 23.158, α 78.8, β 89.1, γ 90.0
Sr 0.582 0.674 0.409
Sr 0.574 0.009 0.403
Sr 0.573 0.341 0.403
Sn 0.547 0.142 0.998
Sn 0.062 0.783 0.574
Sn 0.049 0.359 0.859
Sn 0.903 0.591 0.164
Sn 0.548 0.479 0.998
Sn 0.068 0.119 0.571
Sn 0.049 0.689 0.861
Sn 0.549 0.809 0.998
Sn 0.062 0.453 0.573
Te 0.074 0.829 0.446
Te 0.498 0.441 0.125
Te 0.556 0.619 0.575
Te 0.553 0.198 0.852
Te 0.046 0.312 0.998
Te 0.498 0.572 0.718
Te 0.073 0.731 0.719
Te 0.122 0.715 0.286
Te 0.553 0.879 0.285
Te 0.071 0.162 0.444
Te 0.493 0.765 0.126
Te 0.562 0.951 0.578
Te 0.548 0.525 0.857
Te 0.046 0.645 0.996
Te 0.567 0.909 0.713
Te 0.987 0.071 0.716
Te 0.066 0.050 0.284
Te 0.624 0.216 0.282
Te 0.075 0.492 0.446
Te 0.497 0.101 0.125
Te 0.562 0.284 0.579
Te 0.553 0.855 0.852
Te 0.045 0.977 0.000
Te 0.568 0.236 0.714
Te 0.074 0.410 0.720
Te 0.058 0.380 0.283
Te 0.560 0.550 0.285
Pb 0.934 0.922 0.160
Pb 0.051 0.023 0.862
Pb 0.950 0.263 0.148
Sr has 8 or 9 Te at 3.29–3.78 Å; Sn has 5 or 6 Te at 2.88–3.55 Å; Pb has 6 or 7 Te at 3.10–3.68 Å; Te–Te contacts of 2.88–3.18 Å.

The relaxation of S1081 on the coarser k-mesh, printed by the script:
step    energy/eV  volume/Å³  force/(eV/Å)  pressure/GPa  cycles
   1  -1144.72885   1351.305        0.6543         1.244      36
   2  -1144.84222   1378.504         0.665         0.425      13
   3  -1145.17377   1386.187         0.385         0.156      15
   4  -1145.29198    1390.15        0.1474         0.186      15
   5  -1145.31998   1396.284        0.1285        -0.015      15
   6  -1145.34565   1398.045        0.0579        -0.048      20
   7  -1145.37014   1399.104        0.1035         0.002      19
   8  -1145.39619   1397.926        0.0985         0.011      19
   9  -1145.41965   1396.037        0.1413         0.017      16
  10  -1145.45351   1390.754         0.122         0.042      17
  11  -1145.48743   1386.286        0.1264        -0.012      18
  12  -1145.49484     1378.2        0.2388         0.072      21
  13   -1145.5102   1375.815        0.0862         0.088      22
  14  -1145.51356   1384.078        0.0908        -0.046      17
  15  -1145.52369   1381.169        0.1023         0.016      19
  16  -1145.52146   1377.051        0.0966         0.049      21
  17  -1145.52729   1379.517        0.0159         0.077      18
  18  -1145.52754    1381.21        0.0425        -0.007       5
  19  -1145.52869   1381.523        0.0124         0.038      20
  20   -1144.9453   1381.523        0.4864         0.141      17
  21  -1144.89313   1409.329        0.4375        -0.494      13
  22   -1145.1249   1377.714        0.3231         0.199      16
  23  -1145.16848   1375.332        0.1824         0.077      28
  24  -1145.20096   1377.575        0.0689        -0.017      21
  25  -1145.20443    1376.64        0.0291         0.002      27

VASP's OSZICAR for S1081, on the final 8×3×2 k-mesh:
       N       E                     dE             d eps       ncg     rms          rms(c)
DAV:   1    -0.124030826474E+04   -0.12403E+04   -0.11929E+02 22400   0.808E+01    0.382E+01
DAV:   2    -0.176334742391E+04   -0.52304E+03   -0.16045E+03 21820   0.122E+02    0.175E+02
DAV:   3    -0.129772261229E+04    0.46562E+03   -0.66442E+02 23250   0.202E+02    0.523E+01
DAV:   4    -0.112192430379E+04    0.17580E+03   -0.19596E+02 23480   0.571E+01    0.346E+01
DAV:   5    -0.113791273662E+04   -0.15988E+02   -0.13160E+02 22940   0.394E+01    0.237E+01
DAV:   6    -0.114281662367E+04   -0.49039E+01   -0.42050E+01 23860   0.176E+01    0.207E+01
DAV:   7    -0.114511653436E+04   -0.22999E+01   -0.17668E+01 22380   0.228E+01    0.122E+01
DAV:   8    -0.114653631292E+04   -0.14198E+01   -0.92068E+00 22420   0.996E+00    0.577E+00
DAV:   9    -0.114579431750E+04    0.74200E+00   -0.43780E+00 21900   0.897E+00    0.579E+00
DAV:  10    -0.114565324382E+04    0.14107E+00   -0.93146E-01 21590   0.377E+00    0.523E+00
DAV:  11    -0.114554888280E+04    0.10436E+00   -0.30455E-01 23250   0.199E+00    0.452E+00
DAV:  12    -0.114549827459E+04    0.50608E-01   -0.94914E-02 23880   0.109E+00    0.426E+00
DAV:  13    -0.114535569499E+04    0.14258E+00   -0.11277E-01 22570   0.959E-01    0.385E+00
DAV:  14    -0.114527786570E+04    0.77829E-01   -0.18475E-01 21380   0.129E+00    0.277E+00
DAV:  15    -0.114527841838E+04   -0.55268E-03   -0.55037E-02 22240   0.715E-01    0.267E+00
DAV:  16    -0.114527345182E+04    0.49666E-02   -0.53899E-03 20780   0.413E-01    0.247E+00
DAV:  17    -0.114526329861E+04    0.10153E-01   -0.38482E-03 22720   0.461E-01    0.215E+00
DAV:  18    -0.114523639817E+04    0.26900E-01   -0.24642E-02 22860   0.147E+00    0.125E+00
DAV:  19    -0.114523411875E+04    0.22794E-02   -0.24902E-02 23080   0.598E-01    0.134E+00
DAV:  20    -0.114523499948E+04   -0.88073E-03   -0.35439E-03 22620   0.322E-01    0.124E+00
DAV:  21    -0.114523426623E+04    0.73325E-03   -0.58696E-04 20450   0.163E-01    0.132E+00
DAV:  22    -0.114523459061E+04   -0.32439E-03   -0.69274E-04 20730   0.209E-01    0.981E-01
DAV:  23    -0.114523543347E+04   -0.84285E-03   -0.26083E-03 20230   0.291E-01    0.494E-01
DAV:  24    -0.114523407032E+04    0.13632E-02   -0.13737E-03 17360   0.215E-01    0.561E-01
DAV:  25    -0.114523396963E+04    0.10069E-03   -0.40773E-04 18040   0.904E-02    0.478E-01
DAV:  26    -0.114523364119E+04    0.32844E-03   -0.82129E-05 12160   0.753E-02    0.407E-01
DAV:  27    -0.114523273157E+04    0.90963E-03   -0.76257E-04 18890   0.227E-01    0.295E-01
DAV:  28    -0.114523265789E+04    0.73674E-04   -0.74808E-04 18660   0.121E-01    0.233E-01
DAV:  29    -0.114523269121E+04   -0.33320E-04   -0.12624E-04 16560   0.672E-02    0.231E-01
DAV:  30    -0.114523270677E+04   -0.15554E-04   -0.64506E-06  9180   0.278E-02    0.211E-01
DAV:  31    -0.114523268202E+04    0.24749E-04   -0.27405E-05 11020   0.765E-02    0.161E-01
DAV:  32    -0.114523265331E+04    0.28708E-04   -0.11299E-04 15030   0.665E-02    0.116E-01
DAV:  33    -0.114523264447E+04    0.88374E-05   -0.16035E-05  9250   0.408E-02
   1 F= -.11452326E+04 E0= -.11452041E+04  d E =-.571172E-01

S1486, as DFT relaxed it:
P1; a 4.471, b 13.609, c 23.188, α 101.2, β 95.4, γ 90.0
Sr 0.908 0.033 0.821
Sr 0.909 0.367 0.820
Sr 0.918 0.700 0.821
Sn 0.495 0.241 0.989
Sn 0.274 0.124 0.551
Sn 0.061 0.809 0.131
Sn 0.491 0.573 0.990
Sn 0.274 0.459 0.555
Sn 0.071 0.146 0.135
Sn 0.496 0.911 0.991
Sn 0.273 0.790 0.552
Sn 0.072 0.474 0.134
Te 0.211 0.072 0.422
Te 0.562 0.978 0.131
Te 0.773 0.948 0.550
Te 0.998 0.095 0.998
Te 0.429 0.214 0.864
Te 0.884 0.161 0.703
Te 0.338 0.995 0.705
Te 0.203 0.855 0.273
Te 0.609 0.014 0.262
Te 0.213 0.407 0.426
Te 0.572 0.310 0.127
Te 0.773 0.280 0.549
Te 0.995 0.427 0.998
Te 0.436 0.549 0.866
Te 0.834 0.495 0.703
Te 0.344 0.327 0.704
Te 0.112 0.194 0.272
Te 0.699 0.354 0.266
Te 0.211 0.738 0.423
Te 0.563 0.645 0.130
Te 0.773 0.614 0.548
Te 0.001 0.763 0.999
Te 0.436 0.881 0.866
Te 0.842 0.827 0.703
Te 0.378 0.661 0.704
Te 0.113 0.516 0.271
Te 0.609 0.691 0.262
Pb 0.708 0.905 0.417
Pb 0.706 0.239 0.414
Pb 0.706 0.570 0.414
Sr has 8 Te at 3.33–3.51 Å; Sn has 5 or 6 Te at 2.83–3.37 Å; Pb has 5 Te at 3.03–3.21 Å; Te–Te contacts of 2.86–3.18 Å.

The relaxation of S1486 on the coarser k-mesh, printed by the script:
step    energy/eV  volume/Å³  force/(eV/Å)  pressure/GPa  cycles
   1  -1144.10137   1328.706        0.2868         1.423      30
   2   -1144.2333   1355.434        0.2884         0.747      16
   3  -1144.32283   1373.727        0.1214         0.003      15
   4  -1144.34338   1376.708        0.1251         0.009      28
   5  -1144.37378   1377.911        0.0743        -0.059      23
   6   -1144.3829   1374.741        0.0956         0.122      19
   7  -1144.38667   1376.387        0.0326         0.001      51
   8  -1144.47627   1376.387        0.1297             0      63
   9  -1144.43405   1403.787        0.1445        -0.473      13
  10  -1144.49696   1377.622         0.038         0.015      17

VASP's OSZICAR for S1486, on the final 8×3×2 k-mesh:
DAV:  40    -0.114452858767E+04   -0.77546E-03   -0.76071E-03 20700   0.281E-01    0.498E+00
DAV:  41    -0.114452839098E+04    0.19669E-03   -0.52451E-04 18760   0.127E-01    0.496E+00
DAV:  42    -0.114452847222E+04   -0.81234E-04   -0.14198E-04 16700   0.899E-02    0.494E+00
DAV:  43    -0.114452915091E+04   -0.67869E-03   -0.65328E-04 21120   0.291E-01    0.484E+00
DAV:  44    -0.114452898263E+04    0.16827E-03   -0.33590E-03 19500   0.187E-01    0.483E+00
DAV:  45    -0.114452929566E+04   -0.31302E-03   -0.12135E-03 20160   0.129E-01    0.489E+00
DAV:  46    -0.114452952321E+04   -0.22755E-03   -0.13328E-04 16490   0.923E-02    0.487E+00
DAV:  47    -0.114490151506E+04   -0.37199E+00   -0.16582E+00 19800   0.510E+00    0.274E+01
DAV:  48    -0.114498902671E+04   -0.87512E-01   -0.51822E-01 22180   0.279E+00    0.301E+01
DAV:  49    -0.114496736159E+04    0.21665E-01   -0.60156E-02 23770   0.116E+00    0.299E+01
DAV:  50    -0.114497068721E+04   -0.33256E-02   -0.79518E-03 23050   0.463E-01    0.301E+01
DAV:  51    -0.114496941304E+04    0.12742E-02   -0.12447E-03 20040   0.216E-01    0.301E+01
DAV:  52    -0.114477500680E+04    0.19441E+00   -0.74179E-02 21280   0.258E+00    0.280E+01
DAV:  53    -0.114478342242E+04   -0.84156E-02   -0.52959E-02 21630   0.674E-01    0.279E+01
DAV:  54    -0.114479278304E+04   -0.93606E-02   -0.35546E-03 22330   0.295E-01    0.279E+01
DAV:  55    -0.114479453180E+04   -0.17488E-02   -0.33424E-04 18320   0.905E-02    0.280E+01
DAV:  56    -0.114478140365E+04    0.13128E-01   -0.26476E-03 19700   0.264E-01    0.275E+01
DAV:  57    -0.114451981621E+04    0.26159E+00   -0.10202E+00 18930   0.283E+00    0.774E+00
DAV:  58    -0.114455391399E+04   -0.34098E-01   -0.51797E-01 21510   0.241E+00    0.564E+00
DAV:  59    -0.114453506405E+04    0.18850E-01   -0.94690E-02 22330   0.167E+00    0.580E+00
DAV:  60    -0.114452978013E+04    0.52839E-02   -0.37151E-02 22940   0.669E-01    0.553E+00
DAV:  61    -0.114452986200E+04   -0.81875E-04   -0.15670E-02 22850   0.493E-01    0.550E+00
DAV:  62    -0.114452910436E+04    0.75764E-03   -0.82232E-03 21570   0.350E-01    0.566E+00
DAV:  63    -0.114453126451E+04   -0.21602E-02   -0.22121E-03 21570   0.227E-01    0.570E+00
DAV:  64    -0.114453248049E+04   -0.12160E-02   -0.10743E-03 22050   0.188E-01    0.576E+00
DAV:  65    -0.114453363217E+04   -0.11517E-02   -0.42142E-04 19960   0.952E-02    0.582E+00
DAV:  66    -0.114453450156E+04   -0.86939E-03   -0.50349E-05 11800   0.518E-02    0.583E+00
DAV:  67    -0.114456353094E+04   -0.29029E-01   -0.17357E-01 19220   0.155E+00    0.861E+00
DAV:  68    -0.114456056887E+04    0.29621E-02   -0.67777E-02 22130   0.118E+00    0.978E+00
DAV:  69    -0.114457362710E+04   -0.13058E-01   -0.23385E-02 22450   0.668E-01    0.114E+01
DAV:  70    -0.114458199056E+04   -0.83635E-02   -0.14963E-02 22300   0.447E-01    0.120E+01
DAV:  71    -0.114458800990E+04   -0.60193E-02   -0.41924E-03 22890   0.258E-01    0.121E+01
DAV:  72    -0.114460623394E+04   -0.18224E-01   -0.60847E-02 20410   0.104E+00    0.106E+01
DAV:  73    -0.114461518415E+04   -0.89502E-02   -0.14458E-02 23180   0.566E-01    0.105E+01
DAV:  74    -0.114465141708E+04   -0.36233E-01   -0.24153E-02 21020   0.730E-01    0.109E+01
DAV:  75    -0.114468128098E+04   -0.29864E-01   -0.14194E-02 23260   0.544E-01    0.120E+01
DAV:  76    -0.114468215557E+04   -0.87459E-03   -0.26783E-03 21820   0.293E-01    0.124E+01
DAV:  77    -0.114457933816E+04    0.10282E+00   -0.11326E-01 19400   0.142E+00    0.109E+01
DAV:  78    -0.114458097791E+04   -0.16398E-02   -0.38167E-02 22760   0.723E-01    0.102E+01
DAV:  79    -0.114458092348E+04    0.54435E-04   -0.10941E-02 22230   0.437E-01    0.971E+00
DAV:  80    -0.114457891460E+04    0.20089E-02   -0.64003E-03 22610   0.305E-01    0.945E+00
DAV:  81    -0.114457661516E+04    0.22994E-02   -0.23779E-03 22030   0.254E-01    0.891E+00
DAV:  82    -0.114455508268E+04    0.21532E-01   -0.10985E-01 18880   0.150E+00    0.636E+00
DAV:  83    -0.114455809304E+04   -0.30104E-02   -0.28243E-02 22950   0.683E-01    0.600E+00
DAV:  84    -0.114455553172E+04    0.25613E-02   -0.64119E-03 21480   0.782E-01    0.566E+00
DAV:  85    -0.114455590745E+04   -0.37573E-03   -0.21863E-03 21650   0.218E-01    0.553E+00
DAV:  86    -0.114455689351E+04   -0.98606E-03   -0.12097E-03 21530   0.185E-01    0.546E+00
DAV:  87    -0.114455831892E+04   -0.14254E-02   -0.23560E-02 20380   0.882E-01    0.465E+00
DAV:  88    -0.114455074424E+04    0.75747E-02   -0.63487E-03 23300   0.393E-01    0.417E+00
DAV:  89    -0.114453270360E+04    0.18041E-01   -0.14686E-02 20030   0.379E-01    0.261E+00
DAV:  90    -0.114452800432E+04    0.46993E-02   -0.11414E-02 22310   0.341E-01    0.183E+00
DAV:  91    -0.114452659975E+04    0.14046E-02   -0.29808E-03 22370   0.291E-01    0.141E+00
DAV:  92    -0.114452504161E+04    0.15581E-02   -0.16193E-02 20490   0.566E-01    0.729E-01
DAV:  93    -0.114452562254E+04   -0.58093E-03   -0.53364E-03 22860   0.313E-01    0.394E-01
DAV:  94    -0.114452569568E+04   -0.73146E-04   -0.57056E-04 21090   0.190E-01    0.283E-01
DAV:  95    -0.114452583887E+04   -0.14319E-03   -0.18912E-04 18800   0.109E-01    0.200E-01
DAV:  96    -0.114452591290E+04   -0.74033E-04   -0.60334E-05 11890   0.755E-02    0.968E-02
DAV:  97    -0.114452595408E+04   -0.41173E-04   -0.21840E-04 15260   0.894E-02    0.293E-02
DAV:  98    -0.114452596419E+04   -0.10114E-04   -0.30697E-05  9970   0.493E-02
   1 F= -.11445260E+04 E0= -.11444967E+04  d E =-.585667E-01

Sn3Te4, as DFT relaxed it:
R-3m; a 4.313, b 4.313, c 41.698, α 90.0, β 90.0, γ 120.0
Sn 6c 0.333 0.667 0.908
Sn 3a 0.000 0.000 0.000
Te 6c 0.667 0.333 0.957
Te 6c 0.000 0.000 0.869
Sn has 6 Te at 2.97–3.20 Å.

The relaxation of Sn3Te4 on the coarser k-mesh, printed by the script:
step   energy/eV  volume/Å³  force/(eV/Å)  pressure/GPa  cycles
   1  -175.61338    233.532        0.1954        -1.149      12
   2  -175.63524    228.878        0.2095        -0.766      12
   3  -175.66115    222.227         0.053         0.401      12
   4  -175.66644    223.621        0.0358         0.056      13
   5  -175.66679    223.957        0.0015        -0.037      13

VASP's OSZICAR for Sn3Te4, on the final 9×9×3 k-mesh:
       N       E                     dE             d eps       ncg     rms          rms(c)
DAV:   1    -0.175730742906E+03   -0.17573E+03   -0.17512E+00  9880   0.286E+01    0.206E+00
DAV:   2    -0.175657390962E+03    0.73352E-01   -0.58880E-01  9304   0.791E+00    0.165E+00
DAV:   3    -0.175668053270E+03   -0.10662E-01   -0.85384E-02  9728   0.336E+00    0.121E+00
DAV:   4    -0.175675109915E+03   -0.70566E-02   -0.31997E-02  9000   0.129E+00    0.237E-01
DAV:   5    -0.175674698180E+03    0.41174E-03   -0.26660E-03  9400   0.725E-01    0.191E-01
DAV:   6    -0.175674504750E+03    0.19343E-03   -0.60724E-04  8592   0.381E-01    0.639E-02
DAV:   7    -0.175674547604E+03   -0.42854E-04   -0.50234E-05  7736   0.207E-01    0.369E-02
DAV:   8    -0.175674521312E+03    0.26292E-04   -0.83336E-06  5840   0.405E-02    0.200E-02
DAV:   9    -0.175674503213E+03    0.18099E-04   -0.17015E-06  3808   0.431E-02    0.493E-03
DAV:  10    -0.175674496320E+03    0.68925E-05   -0.12737E-06  3648   0.388E-02    0.135E-03
DAV:  11    -0.175674495536E+03    0.78478E-06   -0.13446E-06  3648   0.249E-02
   1 F= -.17567450E+03 E0= -.17566615E+03  d E =-.166928E-01

TePb, as DFT relaxed it:
Fm-3m; a 6.498, b 6.498, c 6.498, α 90.0, β 90.0, γ 90.0
Te 4a 0.000 0.000 0.000
Pb 4b 0.500 0.000 0.000
Pb has 6 Te at 3.25 Å.

The relaxation of TePb on the coarser k-mesh, printed by the script:
step  energy/eV  volume/Å³  force/(eV/Å)  pressure/GPa  cycles
   1  -81.79437     69.989             0        -0.821       9
   2  -81.79779     68.599             0         0.033      10

VASP's OSZICAR for TePb, on the final 6×6×6 k-mesh:
       N       E                     dE             d eps       ncg     rms          rms(c)
DAV:   1    -0.817985239312E+02   -0.81799E+02   -0.39967E-01  1184   0.525E+00    0.877E-01
DAV:   2    -0.817977099450E+02    0.81399E-03   -0.12084E-02  1392   0.811E-01    0.605E-01
DAV:   3    -0.817980013163E+02   -0.29137E-03   -0.37405E-03  1312   0.489E-01    0.217E-01
DAV:   4    -0.817980127697E+02   -0.11453E-04   -0.42773E-04  1328   0.872E-02    0.459E-02
DAV:   5    -0.817980139693E+02   -0.11995E-05   -0.11273E-05  1392   0.212E-02    0.133E-02
DAV:   6    -0.817980172291E+02   -0.32598E-05   -0.91086E-07  1328   0.125E-02    0.891E-03
DAV:   7    -0.817980175209E+02   -0.29184E-06   -0.54836E-07  1312   0.491E-03
   1 F= -.81798018E+02 E0= -.81798018E+02  d E =-.725763E-18

Further known sources of error: the mesh of k-points or wave vectors.
